# Thermodynamic integration for F2-1: Be6Si2SeCl24

Its self-consistent runs, the preliminary ones and those for corrections included. Energies and band edges depend on the cutoff and k-points, and different programs and functionals share no zero
| Program | Functional | Cutoff (eV) | Cell | Å³/atom | k-points | Energy (eV) | Pressure (GPa) | Largest force (eV/Å) |
| --- | --- | --- | --- | --- | --- | --- | --- | --- |
| VASP | r2scan+rvv10 | 600 | Be6Si2Se1Cl24 | 24.180 | 10 | −242.38450 | 0.071 | 0.0364 |
| VASP | r2scan+rvv10 | 600 | Be12Si4Se2Cl48 | 23.779 | 3 | −482.36242 | 0.431 | 1.5785 |
| VASP | r2scan+rvv10 | 600 | Be12Si4Se2Cl48 | 25.378 | 3 | −481.84017 | −0.223 | 2.3335 |
| VASP | r2scan+rvv10 | 600 | Be12Si4Se2Cl48 | 24.249 | 3 | −480.57740 | 1.536 | 2.1307 |
| VASP | r2scan+rvv10 | 600 | Be12Si4Se2Cl48 | 24.345 | 3 | −484.12444 | 0.307 | 1.0041 |
| VASP | r2scan+rvv10 | 600 | Be12Si4Se2Cl48 | 26.513 | 3 | −479.09006 | −0.062 | 2.3840 |
| VASP | r2scan+rvv10 | 600 | Be12Si4Se2Cl48 | 27.011 | 3 | −480.60454 | −0.667 | 1.9694 |
| VASP | r2scan+rvv10 | 600 | Be12Si4Se2Cl48 | 25.665 | 3 | −482.19734 | 0.002 | 2.1894 |
| VASP | r2scan+rvv10 | 600 | Be12Si4Se2Cl48 | 25.122 | 3 | −482.74453 | 0.213 | 1.8511 |
| VASP | r2scan+rvv10 | 600 | Be12Si4Se2Cl48 | 26.541 | 3 | −480.70229 | −0.768 | 2.4419 |
| VASP | r2scan+rvv10 | 600 | Be12Si4Se2Cl48 | 25.423 | 3 | −483.05500 | −0.381 | 1.6570 |
| VASP | r2scan+rvv10 | 600 | Be12Si4Se2Cl48 | 24.772 | 3 | −483.91229 | −0.327 | 1.1510 |
| VASP | r2scan+rvv10 | 600 | Be12Si4Se2Cl48 | 24.432 | 3 | −483.58343 | 0.481 | 0.9549 |
| VASP | r2scan+rvv10 | 600 | Be12Si4Se2Cl48 | 25.850 | 3 | −480.06963 | 0.186 | 2.8749 |
